# Phonons of S79 in DFT: NaFeCuO2

Calculated with VASP (r²SCAN+rVV10) and phonopy.

## The displacements

| Run | Atom | Displacement (Å) | Energy above the undisplaced cell (meV) | Restoring force over displacement (eV/Å²) | Electronic steps |
| --- | --- | --- | --- | --- | --- |
| 1 | O 1 | 0.0145 0.0138 0.0000 | 2.22 | 11.139 | 30 |
| 2 | O 1 | 0.0000 0.0000 0.0200 | 2.29 | 12.649 | 30 |
| 3 | O 5 | 0.0145 0.0138 0.0000 | 2.17 | 10.759 | 31 |
| 4 | O 5 | 0.0000 0.0000 0.0200 | 2.88 | 13.072 | 31 |
| 5 | Na 33 | 0.0145 0.0138 0.0000 | 1.06 | 6.028 | 30 |
| 6 | Na 33 | 0.0000 0.0000 0.0200 | 0.61 | 4.509 | 30 |
| 7 | Fe 49 | 0.0145 0.0138 0.0000 | 2.91 | 13.956 | 30 |
| 8 | Fe 49 | 0.0000 0.0000 0.0200 | 0.95 | 5.127 | 31 |
| 9 | Cu 65 | 0.0145 0.0138 0.0000 | 0.59 | 3.271 | 30 |
| 10 | Cu 65 | 0.0000 0.0000 0.0200 | 4.71 | 23.961 | 30 |
| 11 | O 1 | −0.0145 −0.0138 0.0000 | 2.16 | 11.657 | 30 |
| 12 | O 1 | 0.0000 0.0000 −0.0200 | 2.37 | 11.249 | 30 |
| 13 | O 5 | −0.0145 −0.0138 0.0000 | 1.82 | 10.094 | 31 |
| 14 | O 5 | 0.0000 0.0000 −0.0200 | 2.01 | 12.001 | 30 |
| 15 | Na 33 | −0.0145 −0.0138 0.0000 | 1.09 | 5.091 | 30 |
| 16 | Na 33 | 0.0000 0.0000 −0.0200 | 0.42 | 1.914 | 31 |
| 17 | Fe 49 | −0.0145 −0.0138 0.0000 | 2.47 | 14.054 | 30 |
| 18 | Fe 49 | 0.0000 0.0000 −0.0200 | 0.98 | 5.148 | 30 |
| 19 | Cu 65 | −0.0145 −0.0138 0.0000 | 0.55 | 3.263 | 30 |
| 20 | Cu 65 | 0.0000 0.0000 −0.0200 | 4.76 | 23.925 | 30 |

## The run that the report quotes

```
DAV:  24    -0.748510753164E+03   -0.10115E-03   -0.10138E-04 18496   0.944E-02    0.551E-02
DAV:  25    -0.748510822920E+03   -0.69756E-04   -0.76840E-05 18072   0.749E-02    0.349E-02
DAV:  26    -0.748510939936E+03   -0.11702E-03   -0.12773E-04 16056   0.122E-01    0.518E-02
DAV:  27    -0.748510996131E+03   -0.56195E-04   -0.12572E-04 19248   0.673E-02    0.509E-02
DAV:  28    -0.748511007953E+03   -0.11822E-04   -0.19528E-05 13488   0.376E-02    0.280E-02
DAV:  29    -0.748511016085E+03   -0.81315E-05   -0.26098E-06  8328   0.215E-02    0.251E-02
DAV:  30    -0.748511015114E+03    0.97028E-06   -0.33599E-06  8368   0.176E-02
   1 F= -.74851102E+03 E0= -.74851102E+03  d E =-.135950E-33  mag=    63.9999
```

```
  FREE ENERGIE OF THE ION-ELECTRON SYSTEM (eV)
  ---------------------------------------------------
  free  energy   TOTEN  =      -748.51101511 eV

  energy  without entropy=     -748.51101511  energy(sigma->0) =     -748.51101511
 POSITION                                       TOTAL-FORCE (eV/Angst)
 -----------------------------------------------------------------------------------
      0.48661      5.17114      8.08134        -0.010757     -0.000000      0.008967
      0.48661      2.21620      8.08134        -0.008194      0.000817      0.008018
      0.48661     11.08101      8.08134        -0.005539     -0.000000      0.010506
      0.48661      8.12607      8.08134        -0.008194     -0.000817      0.008018
      3.96833      5.17114      7.90165        -0.006548     -0.000000      0.170925
     -2.21585      8.12607      7.90165        -0.003200     -0.002540     -0.010439
     -2.21585      5.17114      7.90165        -0.004186     -0.000000     -0.013547
     -2.21585      2.21620      7.90165        -0.003200      0.002540     -0.010439
      2.21585      3.69367      5.22513         0.002986      0.000236      0.011492
     -3.96833      6.64861      5.22513         0.004906     -0.000217      0.013254
      2.21585      9.60354      5.22513         0.004906      0.000217      0.013254
      2.21585      6.64861      5.22513         0.002986     -0.000236      0.011492
     -0.48661      9.60354      5.04543         0.008914     -0.000901     -0.008393
     -0.48661      6.64861      5.04543         0.008473     -0.000620     -0.007230
     -0.48661      3.69367      5.04543         0.008473      0.000620     -0.007230
     -0.48661      0.73873      5.04543         0.008914      0.000901     -0.008393
     -0.87624      9.60354      1.33826         0.004345      0.000188     -0.014710
     -0.87624      6.64861      1.33826         0.003887     -0.000649     -0.013587
     -0.87624      3.69367      1.33826         0.003887      0.000649     -0.013587
      5.30793      6.64861      1.33826         0.004345     -0.000188     -0.014710
      2.60547      3.69367      1.51795         0.008629      0.000811      0.006000
     -3.57870      6.64861      1.51795         0.009249     -0.001059      0.007136
     -3.57870      3.69367      1.51795         0.009249      0.001059      0.007136
      2.60547      6.64861      1.51795         0.008629     -0.000811      0.006000
      3.57870      5.17114     11.60882        -0.015777     -0.000000      0.225680
     -2.60547      8.12607     11.60882        -0.008883      0.001622     -0.004527
     -2.60547      5.17114     11.60882        -0.008521      0.000000     -0.007066
      3.57870      8.12607     11.60882        -0.008883     -0.001622     -0.004527
      0.87624      5.17114     11.78851        -0.000008     -0.000000      0.015854
      0.87624      2.21620     11.78851        -0.004513      0.000289      0.013702
     -5.30793      5.17114     11.78851        -0.004596     -0.000000      0.015353
      0.87624      8.12607     11.78851        -0.004513     -0.000289      0.013702
      4.00424      5.17114      5.52552         0.007153      0.000000      0.012485
     -2.17993      8.12607      5.52552         0.007474      0.000670      0.009944
     -2.17993      5.17114      5.52552         0.007719      0.000000      0.009518
     -2.17993      2.21620      5.52552         0.007474     -0.000670      0.009944
      2.17993      3.69367      7.60125        -0.000807      0.006467     -0.004774
     -4.00424      6.64861      7.60125        -0.007600      0.000167     -0.009607
      2.17993      9.60354      7.60125        -0.007600     -0.000167     -0.009607
      2.17993      6.64861      7.60125        -0.000807     -0.006467     -0.004774
     -0.91215      9.60354     12.08890        -0.001884     -0.005663      0.014434
     -0.91215      6.64861     12.08890        -0.007817     -0.000223      0.009615
     -0.91215      3.69367     12.08890        -0.007817      0.000223      0.009615
      5.27202      6.64861     12.08890        -0.001884      0.005663      0.014434
      0.91215      5.17114      1.03787         0.007074     -0.000000     -0.008870
      0.91215      2.21620      1.03787         0.007849      0.000019     -0.009070
     -5.27202      5.17114      1.03787         0.008061      0.000000     -0.009075
      0.91215      8.12607      1.03787         0.007849     -0.000019     -0.009070
      0.85285      5.17114      5.02599        -0.012502     -0.000000     -0.005036
      0.85285      2.21620      5.02599        -0.012474      0.000282     -0.004764
     -5.33132      5.17114      5.02599        -0.013781     -0.000000     -0.004359
      0.85285      8.12607      5.02599        -0.012474     -0.000282     -0.004764
     -0.85285      9.60354      8.10078        -0.009032      0.023017      0.010451
     -0.85285      6.64861      8.10078         0.012989      0.000300      0.005151
     -0.85285      3.69367      8.10078         0.012989     -0.000300      0.005151
      5.33132      6.64861      8.10078        -0.009032     -0.023017      0.010451
      2.23923      3.69367     11.58938        -0.007237     -0.021575      0.001289
     -3.94494      6.64861     11.58938         0.013028     -0.000341     -0.005309
      2.23923      9.60354     11.58938         0.013028      0.000341     -0.005309
      2.23923      6.64861     11.58938        -0.007237      0.021575      0.001289
      3.94494      5.17114      1.53739        -0.012439      0.000000      0.007605
     -2.23923      8.12607      1.53739        -0.013399     -0.000951      0.005444
     -2.23923      5.17114      1.53739        -0.012597     -0.000000      0.005750
     -2.23923      2.21620      1.53739        -0.013399      0.000951      0.005444
      3.76425      5.17114      9.78455         0.063476     -0.000000     -0.477963
     -2.41993      8.12607      9.76455        -0.000656     -0.000484     -0.000045
     -2.41993      5.17114      9.76455        -0.000642     -0.000000      0.001132
      3.76425      8.12607      9.76455        -0.000656      0.000484     -0.000045
      0.67216      5.17114      9.92561        -0.003052     -0.000000     -0.002695
      0.67216      2.21620      9.92561        -0.000956      0.000109     -0.001524
      0.67216     11.08101      9.92561        -0.003377      0.000000     -0.002483
      0.67216      8.12607      9.92561        -0.000956     -0.000109     -0.001524
      2.41993      3.69367      3.36223         0.000519     -0.000327     -0.000380
     -3.76425      6.64861      3.36223         0.001554      0.000226     -0.001427
     -3.76425      3.69367      3.36223         0.001554     -0.000226     -0.001427
      2.41993      6.64861      3.36223         0.000519      0.000327     -0.000380
     -0.67216      9.60354      3.20116         0.001337      0.000045      0.002039
     -0.67216      6.64861      3.20116         0.000933     -0.001030      0.001478
     -0.67216      3.69367      3.20116         0.000933      0.001030      0.001478
     -0.67216      0.73873      3.20116         0.001337     -0.000045      0.002039
 -----------------------------------------------------------------------------------
    total drift:                                0.000094      0.000000      0.000196
```

## Frequencies at the wave vectors that the supercell holds, in THz

(0.250, 0.500, 0.000): 2.50 2.50 2.58 2.58 2.73 2.73 2.96 2.96 3.08 3.08 3.39 3.39 4.55 4.55 4.68 4.68 4.98 4.98 5.24 5.24 5.69 5.69 5.85 5.85 6.08 6.08 6.38 6.38 7.34 7.34 7.47 7.47 8.23 8.23 8.40 8.40 11.67 11.67 11.96 11.96 12.68 12.68 12.80 12.80 13.54 13.54 13.92 13.92 14.26 14.26 14.71 14.71 15.17 15.17 15.24 15.24 16.11 16.11 16.70 16.70

(0.500, 0.000, 0.000): 2.69 2.69 2.79 2.79 2.90 2.90 3.36 3.36 3.80 3.80 3.84 3.84 4.52 4.52 4.57 4.57 5.09 5.09 5.18 5.18 5.37 5.37 5.44 5.44 7.20 7.20 7.23 7.23 7.87 7.87 7.88 7.88 9.40 9.40 9.49 9.49 10.13 10.13 10.90 10.90 13.12 13.12 13.54 13.54 13.82 13.82 14.19 14.19 15.11 15.11 15.23 15.23 15.53 15.53 15.67 15.67 15.78 15.78 16.35 16.35

Further known sources of error: the phonons' missing dipole–dipole term.
